# HSE06 under pressure for S3: Mn3Sn2SO9

Its self-consistent runs, the preliminary ones and those for corrections included. Energies and band edges depend on the cutoff and k-points, and different programs and functionals share no zero. A gap that is reported also takes in k-points off these meshes
| Program | Functional | Cutoff (eV) | Cell | Å³/atom | k-points | Energy (eV) | Band edges on its mesh (eV) | Pressure (GPa) | Largest force (eV/Å) |
| --- | --- | --- | --- | --- | --- | --- | --- | --- | --- |
| Our DFT code | r2scan+rvv10 (spin) | 500 | Mn6Sn4S2O18 | 13.554 | 58 | −59610.26182 | 7.9467 9.8138 | −0.403 | 0.0013 |
| Our DFT code | r2scan+rvv10 (spin) | 500 | Mn6Sn4S2O18 | 13.691 | 58 | −59610.22292 | 7.7321 9.6200 | −1.607 | 0.0020 |
| Our DFT code | r2scan+rvv10 (spin) | 500 | Mn6Sn4S2O18 | 13.691 | 58 | −59610.23431 | 7.7802 9.6371 | −1.325 | 0.0015 |
| Our DFT code | r2scan+rvv10 (spin) | 500 | Mn6Sn4S2O18 | 13.691 | 58 | −59610.23568 | 7.7444 9.6559 | −1.180 | 0.0020 |
| Our DFT code | r2scan+rvv10 (spin) | 500 | Mn6Sn4S2O18 | 13.554 | 58 | −59610.25185 | 7.9573 9.8063 | −0.436 | 0.0027 |
| Our DFT code | r2scan+rvv10 (spin) | 500 | Mn6Sn4S2O18 | 13.554 | 58 | −59610.26043 | 7.9678 9.8233 | −0.335 | 0.0021 |
| Our DFT code | r2scan+rvv10 (spin) | 500 | Mn6Sn4S2O18 | 13.554 | 58 | −59610.24789 | 7.9474 9.8153 | −0.384 | 0.0019 |
| Our DFT code | r2scan+rvv10 (spin) | 500 | Mn6Sn4S2O18 | 13.286 | 58 | −59610.23275 | 8.3274 10.1542 | 1.519 | 0.0007 |
| Our DFT code | r2scan+rvv10 (spin) | 500 | Mn6Sn4S2O18 | 13.828 | 58 | −59610.19884 | 7.5712 9.4792 | −2.114 | 0.0008 |
| Our DFT code | r2scan+rvv10 (spin) | 500 | Mn6Sn4S2O18 | 13.286 | 58 | −59610.23343 | 8.3279 10.1540 | 1.515 | 0.0017 |
| Our DFT code | r2scan+rvv10 (spin) | 500 | Mn6Sn4S2O18 | 13.828 | 58 | −59610.19827 | 7.5700 9.4790 | −2.115 | 0.0005 |
| Our DFT code | hse06 (spin) | 500 | Mn6Sn4S2O18 | 13.554 | 7 | −59520.95842 | 6.7559 10.1439 |  |  |
| Our DFT code | r2scan+rvv10 (spin) | 500 | Mn6Sn4S2O18 | 13.286 | 58 | −59610.23343 | 8.3277 10.1540 |  |  |
| Our DFT code | r2scan+rvv10 (spin) | 500 | Mn6Sn4S2O18 | 13.554 | 58 | −59610.26182 | 7.9466 9.8138 |  |  |
| Our DFT code | r2scan+rvv10 (spin) | 500 | Mn6Sn4S2O18 | 13.828 | 58 | −59610.19827 | 7.5699 9.4790 |  |  |
| Our DFT code | hse06 (spin) | 500 | Mn6Sn4S2O18 | 13.286 | 7 | −59520.83885 | 7.1158 10.4992 |  |  |
| Our DFT code | hse06 (spin) | 500 | Mn6Sn4S2O18 | 13.554 | 7 | −59520.96077 | 6.7457 10.1566 |  |  |
| Our DFT code | hse06 (spin) | 500 | Mn6Sn4S2O18 | 13.828 | 7 | −59520.99064 | 6.3820 9.8202 |  |  |
